# A search under pressure: In4TeCl16

DFT here is VASP in r²SCAN+rVV10.

S214 at 1.5 GPa, as DFT relaxed it:
P1; a 6.110, b 6.602, c 14.350, α 80.8, β 85.2, γ 66.5
In 0.541 0.038 0.093
In 0.017 0.169 0.956
In 0.971 0.382 0.704
In 0.956 0.936 0.576
Te 0.062 0.785 0.311
Cl 0.696 0.706 0.601
Cl 0.732 0.118 0.431
Cl 0.248 0.381 0.995
Cl 0.332 0.821 0.042
Cl 0.420 0.527 0.262
Cl 0.888 0.701 0.166
Cl 0.320 0.085 0.245
Cl 0.780 0.265 0.110
Cl 0.198 0.177 0.569
Cl 0.738 0.508 0.854
Cl 0.198 0.632 0.703
Cl 0.703 0.173 0.693
Cl 0.259 0.063 0.808
Cl 0.289 0.721 0.459
Cl 0.784 0.949 0.937
Cl 0.907 0.535 0.387
In has 6 Cl at 2.45–2.62 Å; Te has 4 Cl at 2.31–2.65 Å.

VASP's OSZICAR for S214 at 1.5 GPa, and the stress from its OUTCAR, to which the script adds a correction for the finite basis (the Pulay stress):
       N       E                     dE             d eps       ncg     rms          rms(c)
DAV:   1    -0.232134014303E+03   -0.23213E+03   -0.44204E+00  8040   0.199E+01    0.404E+00
DAV:   2    -0.232144620771E+03   -0.10606E-01   -0.35499E-01  8960   0.723E+00    0.364E+00
DAV:   3    -0.232151020883E+03   -0.64001E-02   -0.61940E-02  8960   0.220E+00    0.274E+00
DAV:   4    -0.232155470104E+03   -0.44492E-02   -0.25947E-02  8224   0.211E+00    0.534E-01
DAV:   5    -0.232155724133E+03   -0.25403E-03   -0.66510E-03  8872   0.137E+00    0.343E-01
DAV:   6    -0.232155800850E+03   -0.76717E-04   -0.81387E-04  8952   0.296E-01    0.325E-01
DAV:   7    -0.232155800114E+03    0.73562E-06   -0.88532E-05  6792   0.121E-01    0.242E-01
DAV:   8    -0.232155782635E+03    0.17479E-04   -0.38202E-05  4872   0.174E-01    0.665E-02
DAV:   9    -0.232155787735E+03   -0.50999E-05   -0.10149E-04  6456   0.715E-02    0.263E-02
DAV:  10    -0.232155789263E+03   -0.15273E-05   -0.66305E-06  4112   0.606E-02
   1 F= -.23215579E+03 E0= -.23215579E+03  d E =-.734718E-19
  in kB      14.64053    14.59940    14.56813     0.01457    -0.07977     0.03809
  external pressure =       14.60 kB  Pullay stress =        0.00 kB

S23 at 1.5 GPa, as DFT relaxed it:
P-1; a 6.289, b 10.856, c 16.198, α 91.1, β 92.0, γ 90.1
In 2i 0.685 0.338 0.175
In 2i 0.184 0.504 0.176
In 2i 0.182 0.840 0.176
In 2i 0.684 0.004 0.177
Te 2i 0.462 0.308 0.474
Cl 2i 0.518 0.497 0.266
Cl 2i 0.017 0.349 0.267
Cl 2i 0.958 0.326 0.735
Cl 2i 0.458 0.824 0.732
Cl 2i 0.513 0.850 0.267
Cl 2i 0.014 0.998 0.268
Cl 2i 0.677 0.144 0.518
Cl 2i 0.810 0.834 0.576
Cl 2i 0.731 0.676 0.408
Cl 2i 0.255 0.548 0.451
Cl 2i 0.663 0.330 0.911
Cl 2i 0.164 0.832 0.912
Cl 2i 0.848 0.499 0.088
Cl 2i 0.347 0.001 0.089
Cl 2i 0.652 0.660 0.913
Cl 2i 0.847 0.841 0.087
In has 6 Cl at 2.49–2.53 Å; Te has 4 Cl at 2.29–2.62 Å.

VASP's OSZICAR for S23 at 1.5 GPa, and the stress from its OUTCAR, to which the script adds a correction for the finite basis (the Pulay stress):
       N       E                     dE             d eps       ncg     rms          rms(c)
DAV:   1    -0.465176369945E+03   -0.46518E+03   -0.13688E+01  9432   0.291E+01    0.611E+00
DAV:   2    -0.464821549855E+03    0.35482E+00   -0.22388E+00  9952   0.180E+01    0.494E+00
DAV:   3    -0.464741770867E+03    0.79779E-01   -0.44960E-01  9976   0.487E+00    0.380E+00
DAV:   4    -0.464737856184E+03    0.39147E-02   -0.12026E-01  9736   0.298E+00    0.225E+00
DAV:   5    -0.464738219796E+03   -0.36361E-03   -0.46392E-02  9664   0.226E+00    0.307E-01
DAV:   6    -0.464738445656E+03   -0.22586E-03   -0.13118E-02 10168   0.159E+00    0.302E-01
DAV:   7    -0.464738560203E+03   -0.11455E-03   -0.15863E-03 10216   0.379E-01    0.265E-01
DAV:   8    -0.464738479451E+03    0.80753E-04   -0.94589E-05  6016   0.199E-01    0.188E-01
DAV:   9    -0.464738442280E+03    0.37170E-04   -0.64389E-04  8672   0.285E-01    0.716E-02
DAV:  10    -0.464738452661E+03   -0.10380E-04   -0.15734E-04  6416   0.142E-01    0.594E-02
DAV:  11    -0.464738453495E+03   -0.83415E-06   -0.12997E-05  4152   0.565E-02
   1 F= -.46473845E+03 E0= -.46473845E+03  d E =-.293748E-20
  in kB      14.71099    14.76353    14.81867     0.06314     0.03575    -0.00895
  external pressure =       14.76 kB  Pullay stress =        0.00 kB

S223 at 1.5 GPa, as DFT relaxed it:
P1; a 6.229, b 6.715, c 12.833, α 77.8, β 84.8, γ 89.5
In 0.897 0.394 0.408
In 0.367 0.483 0.541
In 0.935 0.203 0.162
In 0.467 0.124 0.024
Te 0.443 0.704 0.803
Cl 0.778 0.913 0.095
Cl 0.639 0.296 0.850
Cl 0.573 0.606 0.359
Cl 0.086 0.500 0.224
Cl 0.263 0.999 0.209
Cl 0.311 0.793 0.989
Cl 0.128 0.319 0.976
Cl 0.212 0.187 0.479
Cl 0.594 0.749 0.610
Cl 0.780 0.823 0.828
Cl 0.069 0.699 0.455
Cl 0.748 0.094 0.347
Cl 0.693 0.266 0.588
Cl 0.143 0.471 0.708
Cl 0.266 0.008 0.743
Cl 0.616 0.409 0.103
In has 6 Cl at 2.44–2.63 Å; Te has 4 Cl at 2.33–2.64 Å.

VASP's OSZICAR for S223 at 1.5 GPa, and the stress from its OUTCAR, to which the script adds a correction for the finite basis (the Pulay stress):
       N       E                     dE             d eps       ncg     rms          rms(c)
DAV:   1    -0.232145621346E+03   -0.23215E+03   -0.43910E+00  7944   0.195E+01    0.407E+00
DAV:   2    -0.232156481064E+03   -0.10860E-01   -0.36101E-01  8960   0.722E+00    0.377E+00
DAV:   3    -0.232162609877E+03   -0.61288E-02   -0.60549E-02  8952   0.210E+00    0.298E+00
DAV:   4    -0.232167055841E+03   -0.44460E-02   -0.28788E-02  8160   0.227E+00    0.563E-01
DAV:   5    -0.232167341698E+03   -0.28586E-03   -0.72743E-03  8824   0.142E+00    0.293E-01
DAV:   6    -0.232167420023E+03   -0.78325E-04   -0.93996E-04  8944   0.350E-01    0.288E-01
DAV:   7    -0.232167419942E+03    0.81081E-07   -0.11273E-04  7264   0.155E-01    0.202E-01
DAV:   8    -0.232167409347E+03    0.10596E-04   -0.61333E-05  5400   0.121E-01    0.577E-02
DAV:   9    -0.232167412495E+03   -0.31483E-05   -0.69804E-05  6208   0.714E-02    0.329E-02
DAV:  10    -0.232167413225E+03   -0.72981E-06   -0.48679E-06  4152   0.487E-02
   1 F= -.23216741E+03 E0= -.23216741E+03  d E =-.595517E-13
  in kB      14.37025    14.12568    14.44172    -0.02349    -0.08951    -0.28454
  external pressure =       14.31 kB  Pullay stress =        0.00 kB

TeCl4 at 1.5 GPa, as DFT relaxed it:
P21/c; a 10.050, b 6.067, c 19.418, α 90.0, β 118.2, γ 90.0
Te 4e 0.191 0.697 0.339
Te 4e 0.308 0.986 0.161
Cl 4e 0.366 0.609 0.248
Cl 4e 0.868 0.579 0.249
Cl 4e 0.923 0.325 0.421
Cl 4e 0.424 0.856 0.421
Cl 4e 0.255 0.382 0.419
Cl 4e 0.081 0.873 0.406
Cl 4e 0.756 0.804 0.419
Cl 4e 0.578 0.310 0.403
Te has 4 Cl at 2.31–2.78 Å.

VASP's OSZICAR for TeCl4 at 1.5 GPa, and the stress from its OUTCAR, to which the script adds a correction for the finite basis (the Pulay stress):
       N       E                     dE             d eps       ncg     rms          rms(c)
DAV:   1    -0.417033630627E+03   -0.41703E+03   -0.71537E+00  4598   0.936E+00    0.566E+00
DAV:   2    -0.416198048383E+03    0.83558E+00   -0.19922E+00  4584   0.384E+00    0.137E+01
DAV:   3    -0.416248651339E+03   -0.50603E-01   -0.19083E-01  4890   0.104E+00    0.123E+01
DAV:   4    -0.416246561000E+03    0.20903E-02   -0.24153E-02  5192   0.381E-01    0.133E+01
DAV:   5    -0.416439893232E+03   -0.19333E+00   -0.63998E-01  5066   0.178E+00    0.234E+01
DAV:   6    -0.416598599130E+03   -0.15871E+00   -0.24656E-01  5992   0.105E+00    0.302E+01
DAV:   7    -0.416713162485E+03   -0.11456E+00   -0.40383E-02  5856   0.472E-01    0.357E+01
DAV:   8    -0.416322503037E+03    0.39066E+00   -0.41866E-01  5114   0.161E+00    0.182E+01
DAV:   9    -0.416152362819E+03    0.17014E+00   -0.11526E+00  5080   0.242E+00    0.717E+00
DAV:  10    -0.416173379091E+03   -0.21016E-01   -0.22593E-01  4624   0.115E+00    0.180E+00
DAV:  11    -0.416174834380E+03   -0.14553E-02   -0.11134E-02  5336   0.240E-01    0.595E-01
DAV:  12    -0.416176502843E+03   -0.16685E-02   -0.24913E-03  5000   0.124E-01    0.224E+00
DAV:  13    -0.416175307949E+03    0.11949E-02   -0.10908E-03  4840   0.858E-02    0.178E+00
DAV:  14    -0.416174402442E+03    0.90551E-03   -0.33246E-03  4928   0.124E-01    0.606E-01
DAV:  15    -0.416174480270E+03   -0.77828E-04   -0.52854E-04  4832   0.545E-02    0.645E-01
DAV:  16    -0.416174446738E+03    0.33532E-04   -0.32354E-05  2912   0.157E-02    0.564E-01
DAV:  17    -0.416174437065E+03    0.96727E-05   -0.12252E-04  4576   0.248E-02    0.257E-01
DAV:  18    -0.416174447709E+03   -0.10644E-04   -0.28153E-05  2904   0.121E-02
   1 F= -.41617445E+03 E0= -.41617445E+03  d E =-.201389E-12
  in kB      15.12601    15.19287    15.32734     0.00000     0.00000    -0.19590
  external pressure =       15.22 kB  Pullay stress =        0.00 kB

InCl3 at 1.5 GPa, as DFT relaxed it:
R-3; a 6.294, b 6.294, c 17.066, α 90.0, β 90.0, γ 120.0
In 6c 0.667 0.333 0.167
Cl 18f 0.335 0.010 0.083
In has 6 Cl at 2.52 Å.

VASP's OSZICAR for InCl3 at 1.5 GPa, and the stress from its OUTCAR, to which the script adds a correction for the finite basis (the Pulay stress):
       N       E                     dE             d eps       ncg     rms          rms(c)
DAV:   1    -0.904288284126E+02   -0.90429E+02   -0.13666E+00  7116   0.474E+01    0.284E+00
DAV:   2    -0.903874930723E+02    0.41335E-01   -0.19875E-01  8068   0.185E+01    0.126E+00
DAV:   3    -0.903835212045E+02    0.39719E-02   -0.66686E-02  8084   0.899E+00    0.870E-01
DAV:   4    -0.903862325524E+02   -0.27113E-02   -0.24312E-02  7278   0.967E-01    0.887E-01
DAV:   5    -0.903866859618E+02   -0.45341E-03   -0.19405E-03  6965   0.719E-01    0.191E-01
DAV:   6    -0.903862466517E+02    0.43931E-03   -0.77774E-04  7676   0.161E+00    0.777E-02
DAV:   7    -0.903862575479E+02   -0.10896E-04   -0.21406E-04  6472   0.888E-02    0.108E-01
DAV:   8    -0.903862674652E+02   -0.99173E-05   -0.50347E-05  6476   0.178E-01    0.354E-02
DAV:   9    -0.903862647823E+02    0.26829E-05   -0.15429E-06  3940   0.116E-01    0.235E-02
DAV:  10    -0.903862635136E+02    0.12688E-05   -0.14934E-06  3644   0.708E-02
   1 F= -.90386264E+02 E0= -.90386264E+02  d E =-.110264E-12
  in kB      14.80373    14.80373    14.63049     0.00000    -0.00000     0.00000
  external pressure =       14.75 kB  Pullay stress =        0.00 kB
